# An interface by DFT for S1: Na5SbO

Its self-consistent runs, the preliminary ones and those for corrections included. Energies and band edges depend on the cutoff and k-points, and different programs and functionals share no zero. A gap that is reported also takes in k-points off these meshes
| Program | Functional | Cutoff (eV) | Cell | Å³/atom | k-points | Energy (eV) | Band edges on its mesh (eV) | Pressure (GPa) | Largest force (eV/Å) |
| --- | --- | --- | --- | --- | --- | --- | --- | --- | --- |
| Our DFT code | r2scan | 500 | Na20Sb4O4 | 21.218 | 8 | −58057.96858 | 4.1158 5.5022 | 0.547 | 0.0272 |
| Our DFT code | r2scan | 500 | Na20Sb4O4 | 21.630 | 8 | −58057.99401 | 3.9699 5.3018 | −0.005 | 0.0082 |
| Our DFT code | r2scan | 500 | Na20Sb4O4 | 21.630 | 22 | −58058.00090 | 3.9688 5.3014 | −0.001 | 0.0082 |
| Our DFT code | r2scan | 500 | Mg1O1 | 9.327 | 29 | −2498.33476 | 7.7364 13.3802 | −0.655 | 0.0000 |
| Our DFT code | r2scan | 500 | Mg1O1 | 9.290 | 29 | −2498.33492 | 7.7852 13.4694 | 0.002 | 0.0000 |
| Our DFT code | r2scan | 500 | Mg1O1 | 9.290 | 73 | −2498.33494 | 7.7852 13.4693 | 0.002 | 0.0000 |
| Our DFT code | r2scan | 500 | O5Mg5 | 20.089 | 10 | −12490.46658 | 0.6774 4.9655 | −2.051 | 0.0016 |
| Our DFT code | r2scan | 500 | O5Mg5 | 20.089 | 10 | −12490.46716 | 0.6770 4.9652 | −2.051 | 0.0015 |
| Our DFT code | r2scan | 500 | Mg1O1 | 9.290 | 172 | −2498.33492 | 7.7852 13.4694 | 0.002 | 0.0000 |
| Our DFT code | r2scan | 500 | Na20Sb4O4 | 38.209 | 4 | −58056.12327 | 0.6830 1.9103 | −0.218 | 0.0134 |
| Our DFT code | r2scan | 500 | Na20Sb4O4 | 38.209 | 9 | −58056.16170 | 0.6812 1.9084 | −0.219 | 0.0139 |
| Our DFT code | r2scan | 500 | Na20Sb4O4 | 21.630 | 18 | −58057.99502 | 3.9698 5.3018 | −0.002 | 0.0079 |
| Our DFT code | r2scan | 500 | Na20Sb4O4 | 35.847 | 4 | −58055.67344 | 0.8494 2.2564 | 0.780 | 0.0130 |
| Our DFT code | r2scan | 500 | O24Mg20Na20Sb4 | 20.630 | 5 | −108018.24232 | 3.2086 4.6869 | −0.483 | 0.1027 |
| Our DFT code | r2scan | 500 | O24Mg20Na20Sb4 | 20.630 | 13 | −108018.28764 | 3.2123 4.6813 | −0.483 | 0.1027 |
| Our DFT code | r2scan | 500 | O20Mg20 | 35.070 | 6 | −49961.86928 | −1.9366 2.3601 | −1.174 | 0.0018 |
| Our DFT code | r2scan | 500 | Na20Sb4O4 | 50.101 | 9 | −58055.71925 | −0.4870 0.9093 | 0.558 | 0.0158 |
